# More states and competing phases in DFT: Be3V3Cu2IO12

DFT here is VASP in r²SCAN+rVV10.

S63, as DFT relaxed it:
P1; a 8.147, b 9.190, c 9.482, α 119.0, β 113.0, γ 90.0
Be 0.223 0.231 0.637
Be 0.723 0.888 0.638
Be 0.974 0.252 0.422
Be 0.637 0.259 0.442
Be 0.137 0.665 0.442
Be 0.474 0.651 0.421
V 0.441 0.013 0.450
V 0.879 0.577 0.557
V 0.378 0.462 0.558
V 0.941 0.919 0.450
V 0.888 0.011 0.021
V 0.388 0.491 0.021
Cu 0.639 0.231 0.897
Cu 0.699 0.659 0.008
Cu 0.139 0.147 0.897
Cu 0.199 0.830 0.008
I 0.951 0.402 0.986
I 0.451 0.066 0.987
O 0.261 0.942 0.254
O 0.919 0.183 0.218
O 0.587 0.459 0.993
O 0.230 0.295 0.834
O 0.730 0.019 0.834
O 0.049 0.679 0.760
O 0.419 0.516 0.218
O 0.836 0.830 0.010
O 0.195 0.370 0.563
O 0.403 0.161 0.630
O 0.695 0.675 0.563
O 0.903 0.951 0.630
O 0.087 0.016 0.994
O 0.550 0.562 0.760
O 0.760 0.793 0.254
O 0.336 0.662 0.009
O 0.321 0.607 0.480
O 0.129 0.836 0.456
O 0.515 0.849 0.484
O 0.958 0.576 0.418
O 0.458 0.323 0.418
O 0.015 0.116 0.484
O 0.630 0.102 0.457
O 0.821 0.355 0.480
Be has 3 or 4 O at 1.52–1.71 Å; V has 4 O at 1.63–1.79 Å; Cu has 4 I/O at 1.88–2.76 Å (uncounted ones from 2.27).

The relaxation of S63 on the coarser k-mesh, printed by the script:
step   energy/eV  volume/Å³  force/(eV/Å)  pressure/GPa  cycles
   1  -441.27905    561.038        0.2834         -0.73      23
   2  -441.27539     549.88        0.2866         0.214      13
   3  -441.31624    553.303        0.1016         0.368      14
   4  -441.31086     555.45        0.1225         -0.04      14
   5  -441.32759    555.841        0.0441        -0.103      14
   6  -441.32823    555.818        0.0305        -0.096      14

VASP's OSZICAR for S63, on the final 3×3×3 k-mesh:
       N       E                     dE             d eps       ncg     rms          rms(c)
DAV:   1     0.645892349018E+04    0.64589E+04   -0.13577E+05 11760   0.187E+03
DAV:   2     0.106812816617E+04   -0.53908E+04   -0.51093E+04 15816   0.102E+03
DAV:   3    -0.346696021274E+03   -0.14148E+04   -0.13128E+04 21512   0.581E+02
DAV:   4    -0.613268595283E+03   -0.26657E+03   -0.25580E+03 21680   0.317E+02
DAV:   5    -0.648741828603E+03   -0.35473E+02   -0.34655E+02 21728   0.106E+02
DAV:   6    -0.653866348007E+03   -0.51245E+01   -0.50154E+01 21696   0.443E+01    0.704E+01
DAV:   7    -0.452334991509E+03    0.20153E+03   -0.12446E+02 20104   0.110E+02    0.492E+01
DAV:   8    -0.442840267547E+03    0.94947E+01   -0.10807E+02 21056   0.874E+01    0.375E+01
DAV:   9    -0.441806635179E+03    0.10336E+01   -0.21620E+01 17552   0.834E+01    0.334E+01
DAV:  10    -0.441246848993E+03    0.55979E+00   -0.44414E+00 21288   0.190E+01    0.197E+01
DAV:  11    -0.442067492139E+03   -0.82064E+00   -0.36844E+00 21408   0.243E+01    0.123E+01
DAV:  12    -0.441301255707E+03    0.76624E+00   -0.14711E+00 19872   0.220E+01    0.566E+00
DAV:  13    -0.441379170434E+03   -0.77915E-01   -0.18546E-01 21184   0.549E+00    0.404E+00
DAV:  14    -0.441328854990E+03    0.50315E-01   -0.10310E-01 21160   0.451E+00    0.153E+00
DAV:  15    -0.441330095658E+03   -0.12407E-02   -0.57971E-02 21248   0.158E+00    0.501E-01
DAV:  16    -0.441330218814E+03   -0.12316E-03   -0.46793E-03 20776   0.775E-01    0.368E-01
DAV:  17    -0.441329800247E+03    0.41857E-03   -0.43600E-03 20952   0.746E-01    0.241E-01
DAV:  18    -0.441329800384E+03   -0.13762E-06   -0.65648E-04 19672   0.305E-01    0.119E-01
DAV:  19    -0.441329931882E+03   -0.13150E-03   -0.40893E-04 19136   0.109E-01    0.562E-02
DAV:  20    -0.441329979111E+03   -0.47229E-04   -0.35498E-05 11008   0.809E-02    0.455E-02
DAV:  21    -0.441330011759E+03   -0.32648E-04   -0.29893E-05  9720   0.780E-02    0.147E-02
DAV:  22    -0.441330012869E+03   -0.11095E-05   -0.30701E-05  8680   0.578E-02
   1 F= -.44133001E+03 E0= -.44133001E+03  d E =-.136804E-54  mag=     4.0000

S143, as DFT relaxed it:
P21/m; a 11.541, b 5.439, c 11.571, α 90.0, β 119.5, γ 90.0
Be 2e 0.440 0.750 0.831
Be 2e 0.112 0.250 0.437
Be 2e 0.823 0.250 0.904
V 2e 0.575 0.250 0.904
V 2e 0.173 0.750 0.559
V 2e 0.105 0.250 0.160
Cu 2e 0.854 0.250 0.218
Cu 2e 0.655 0.750 0.814
I 2e 0.833 0.750 0.166
O 4f 0.195 0.496 0.490
O 4f 0.476 0.477 0.191
O 4f 0.785 0.506 0.817
O 2e 0.976 0.250 0.447
O 2e 0.473 0.750 0.984
O 2e 0.979 0.250 0.007
O 2e 0.743 0.250 0.987
O 2e 0.041 0.250 0.265
O 2e 0.285 0.750 0.736
Be has 4 O at 1.57–1.74 Å; V has 4 O at 1.64–1.81 Å; Cu has 4 or 5 I/O at 1.92–2.77 Å (uncounted ones from 2.33); V–Cu contacts of 2.63 Å.

The relaxation of S143 on the coarser k-mesh, printed by the script:
step   energy/eV  volume/Å³  force/(eV/Å)  pressure/GPa  cycles
   1  -440.86265    637.222        0.2744        -0.327      31
   2  -440.86817    627.635        0.2613         0.269      20
   3   -440.8991    632.694        0.0713        -0.092      15
   4   -440.9009    633.145        0.0674        -0.064      23
   5  -440.90364    631.877        0.0214        -0.015      16

VASP's OSZICAR for S143, on the final 4×3×3 k-mesh:
       N       E                     dE             d eps       ncg     rms          rms(c)
DAV:   1     0.634924874323E+04    0.63492E+04   -0.13451E+05 12648   0.180E+03
DAV:   2     0.112387709738E+04   -0.52254E+04   -0.49263E+04 17288   0.998E+02
DAV:   3    -0.334608513277E+03   -0.14585E+04   -0.13551E+04 23086   0.594E+02
DAV:   4    -0.613966137735E+03   -0.27936E+03   -0.26872E+03 23264   0.310E+02
DAV:   5    -0.650608517441E+03   -0.36642E+02   -0.35849E+02 23280   0.106E+02
DAV:   6    -0.655905998956E+03   -0.52975E+01   -0.51924E+01 23256   0.423E+01    0.701E+01
DAV:   7    -0.451776676190E+03    0.20413E+03   -0.12843E+02 21552   0.110E+02    0.492E+01
DAV:   8    -0.440737443743E+03    0.11039E+02   -0.10145E+02 22560   0.820E+01    0.359E+01
DAV:   9    -0.441437555535E+03   -0.70011E+00   -0.19880E+01 18304   0.778E+01    0.317E+01
DAV:  10    -0.440606123885E+03    0.83143E+00   -0.33468E+00 22536   0.199E+01    0.196E+01
DAV:  11    -0.441419471932E+03   -0.81335E+00   -0.39659E+00 22272   0.167E+01    0.849E+00
DAV:  12    -0.440903677267E+03    0.51579E+00   -0.87359E-01 21320   0.158E+01    0.470E+00
DAV:  13    -0.440896165187E+03    0.75121E-02   -0.18293E-01 23264   0.324E+00    0.302E+00
DAV:  14    -0.440898788490E+03   -0.26233E-02   -0.35317E-02 21824   0.172E+00    0.184E+00
DAV:  15    -0.440898403294E+03    0.38520E-03   -0.31828E-02 22488   0.141E+00    0.866E-01
DAV:  16    -0.440900260835E+03   -0.18575E-02   -0.56857E-03 20976   0.679E-01    0.460E-01
DAV:  17    -0.440901073197E+03   -0.81236E-03   -0.34825E-03 22240   0.533E-01    0.209E-01
DAV:  18    -0.440902187906E+03   -0.11147E-02   -0.14360E-03 20912   0.314E-01    0.913E-02
DAV:  19    -0.440903210247E+03   -0.10223E-02   -0.51776E-04 20960   0.142E-01    0.102E-01
DAV:  20    -0.440904016039E+03   -0.80579E-03   -0.23857E-04 17136   0.115E-01    0.859E-02
DAV:  21    -0.440905301213E+03   -0.12852E-02   -0.48155E-04 20368   0.157E-01    0.604E-02
DAV:  22    -0.440905811527E+03   -0.51031E-03   -0.12929E-04 16064   0.121E-01    0.425E-02
DAV:  23    -0.440906237835E+03   -0.42631E-03   -0.21221E-04 18376   0.101E-01    0.199E-02
DAV:  24    -0.440906322168E+03   -0.84332E-04   -0.57748E-05 14016   0.551E-02    0.163E-02
DAV:  25    -0.440906362957E+03   -0.40789E-04   -0.96670E-06  9600   0.421E-02    0.107E-02
DAV:  26    -0.440906368336E+03   -0.53790E-05   -0.43723E-05 13168   0.377E-02
   1 F= -.44090637E+03 E0= -.44090637E+03  d E =-.313663E-14  mag=     4.0000

S52, as DFT relaxed it:
P1; a 7.933, b 8.248, c 9.225, α 90.0, β 90.0, γ 86.2
Be 0.255 0.891 0.492
Be 0.723 0.073 0.492
Be 0.989 0.482 0.251
Be 0.571 0.748 0.011
Be 0.407 0.216 0.011
Be 0.989 0.481 0.739
V 0.761 0.391 0.006
V 0.217 0.572 0.006
V 0.489 0.982 0.759
V 0.060 0.248 0.496
V 0.918 0.716 0.496
V 0.489 0.982 0.253
Cu 0.865 0.765 0.161
Cu 0.113 0.199 0.162
Cu 0.269 0.680 0.706
Cu 0.709 0.283 0.706
I 0.989 0.982 0.992
I 0.489 0.482 0.587
O 0.873 0.607 0.643
O 0.105 0.355 0.644
O 0.599 0.847 0.863
O 0.379 0.116 0.864
O 0.812 0.896 0.488
O 0.165 0.067 0.487
O 0.130 0.743 0.507
O 0.848 0.221 0.508
O 0.632 0.857 0.148
O 0.346 0.107 0.149
O 0.865 0.612 0.334
O 0.112 0.352 0.334
O 0.068 0.618 0.140
O 0.910 0.346 0.140
O 0.600 0.101 0.356
O 0.378 0.862 0.356
O 0.379 0.693 0.013
O 0.599 0.271 0.013
O 0.702 0.588 0.026
O 0.275 0.375 0.026
O 0.359 0.871 0.648
O 0.618 0.093 0.647
O 0.857 0.377 0.833
O 0.120 0.586 0.833
Be has 4 O at 1.57–1.68 Å; V has 4 O at 1.66–1.78 Å; Cu has 4 I/O at 1.85–2.62 Å (uncounted ones from 2.36).

The relaxation of S52 on the coarser k-mesh, printed by the script:
step   energy/eV  volume/Å³  force/(eV/Å)  pressure/GPa  cycles
   1  -441.23474    609.786        0.2361        -0.449      23
   2  -441.22692    597.665        0.2628         0.037      14
   3  -441.26316    600.205        0.1044         0.167      15
   4  -441.26892    601.944        0.0922         0.083      14
   5  -441.27613    603.864         0.064        -0.076      14
   6  -441.27603    603.422        0.0566        -0.125      13
   7   -441.2787    602.296         0.024        -0.006      15

VASP's OSZICAR for S52, on the final 3×3×3 k-mesh:
       N       E                     dE             d eps       ncg     rms          rms(c)
DAV:   1     0.639564278060E+04    0.63956E+04   -0.13459E+05 11792   0.182E+03
DAV:   2     0.110409249851E+04   -0.52916E+04   -0.49984E+04 16104   0.101E+03
DAV:   3    -0.344356773909E+03   -0.14484E+04   -0.13477E+04 21610   0.592E+02
DAV:   4    -0.617068696918E+03   -0.27271E+03   -0.26234E+03 21696   0.310E+02
DAV:   5    -0.652527317530E+03   -0.35459E+02   -0.34641E+02 21728   0.105E+02
DAV:   6    -0.657586528457E+03   -0.50592E+01   -0.49581E+01 21720   0.427E+01    0.704E+01
DAV:   7    -0.452458680286E+03    0.20513E+03   -0.12865E+02 19968   0.111E+02    0.503E+01
DAV:   8    -0.440549106691E+03    0.11910E+02   -0.98968E+01 21056   0.803E+01    0.323E+01
DAV:   9    -0.441377489760E+03   -0.82838E+00   -0.16440E+01 17128   0.669E+01    0.311E+01
DAV:  10    -0.441103478581E+03    0.27401E+00   -0.40878E+00 21256   0.158E+01    0.170E+01
DAV:  11    -0.441863079303E+03   -0.75960E+00   -0.28944E+00 21616   0.210E+01    0.942E+00
DAV:  12    -0.441267494715E+03    0.59558E+00   -0.11503E+00 19392   0.200E+01    0.406E+00
DAV:  13    -0.441266057609E+03    0.14371E-02   -0.20183E-01 21240   0.421E+00    0.244E+00
DAV:  14    -0.441271545802E+03   -0.54882E-02   -0.46280E-02 20720   0.218E+00    0.143E+00
DAV:  15    -0.441277899411E+03   -0.63536E-02   -0.24315E-02 21208   0.104E+00    0.866E-01
DAV:  16    -0.441279378770E+03   -0.14794E-02   -0.52683E-03 19448   0.790E-01    0.486E-01
DAV:  17    -0.441280081067E+03   -0.70230E-03   -0.35397E-03 19000   0.297E-01    0.302E-01
DAV:  18    -0.441279798505E+03    0.28256E-03   -0.73808E-04 20712   0.417E-01    0.170E-01
DAV:  19    -0.441279995005E+03   -0.19650E-03   -0.86036E-04 20312   0.245E-01    0.600E-02
DAV:  20    -0.441280022698E+03   -0.27693E-04   -0.10403E-04 15304   0.109E-01    0.462E-02
DAV:  21    -0.441280039997E+03   -0.17299E-04   -0.21998E-05  9464   0.553E-02    0.272E-02
DAV:  22    -0.441280042750E+03   -0.27522E-05   -0.23302E-05  8616   0.591E-02
   1 F= -.44128004E+03 E0= -.44128004E+03  d E =-.122711E-10  mag=     4.0000

S8, as DFT relaxed it:
P1; a 8.023, b 8.432, c 9.105, α 88.0, β 89.4, γ 88.5
Be 0.901 0.754 0.511
Be 0.051 0.280 0.498
Be 0.534 0.986 0.243
Be 0.748 0.445 0.979
Be 0.217 0.563 0.023
Be 0.446 0.026 0.747
V 0.411 0.251 0.995
V 0.559 0.768 0.000
V 0.024 0.488 0.757
V 0.242 0.950 0.472
V 0.715 0.084 0.526
V 0.931 0.543 0.253
Cu 0.188 0.252 0.240
Cu 0.214 0.801 0.199
Cu 0.725 0.757 0.748
Cu 0.368 0.303 0.652
I 0.022 0.033 0.105
I 0.472 0.520 0.485
O 0.558 0.150 0.644
O 0.332 0.936 0.635
O 0.898 0.389 0.872
O 0.168 0.576 0.855
O 0.132 0.359 0.640
O 0.075 0.837 0.472
O 0.768 0.886 0.579
O 0.879 0.201 0.533
O 0.795 0.452 0.149
O 0.078 0.639 0.136
O 0.642 0.075 0.356
O 0.369 0.898 0.320
O 0.631 0.855 0.145
O 0.450 0.113 0.127
O 0.047 0.403 0.356
O 0.841 0.671 0.366
O 0.703 0.633 0.929
O 0.257 0.379 0.074
O 0.579 0.352 0.952
O 0.373 0.685 0.050
O 0.902 0.632 0.658
O 0.191 0.151 0.433
O 0.342 0.163 0.836
O 0.553 0.898 0.844
Be has 4 O at 1.57–1.67 Å; V has 4 O at 1.65–1.78 Å; Cu has 4 I/O at 1.88–2.64 Å (uncounted ones from 2.60); V–Cu contacts of 2.64 Å.

The relaxation of S8 on the coarser k-mesh, printed by the script:
step   energy/eV  volume/Å³  force/(eV/Å)  pressure/GPa  cycles
   1  -441.53517    621.126        0.2506        -0.481      23
   2  -441.53299    608.772        0.2484         0.013      15
   3  -441.56208    612.847        0.0931         0.132      14
   4  -441.56325    613.735        0.0792         0.044      14
   5  -441.57024    615.316        0.0381        -0.128      14

VASP's OSZICAR for S8, on the final 3×3×3 k-mesh:
       N       E                     dE             d eps       ncg     rms          rms(c)
DAV:   1     0.635675009276E+04    0.63568E+04   -0.13443E+05 11800   0.181E+03
DAV:   2     0.110987335546E+04   -0.52469E+04   -0.49518E+04 16080   0.100E+03
DAV:   3    -0.340240572046E+03   -0.14501E+04   -0.13473E+04 21536   0.590E+02
DAV:   4    -0.616129904429E+03   -0.27589E+03   -0.26554E+03 21712   0.309E+02
DAV:   5    -0.651999492727E+03   -0.35870E+02   -0.35077E+02 21728   0.106E+02
DAV:   6    -0.657135641457E+03   -0.51361E+01   -0.50335E+01 21712   0.426E+01    0.705E+01
DAV:   7    -0.452434360441E+03    0.20470E+03   -0.12824E+02 19952   0.111E+02    0.501E+01
DAV:   8    -0.441161011565E+03    0.11273E+02   -0.10247E+02 21056   0.823E+01    0.348E+01
DAV:   9    -0.441847283503E+03   -0.68627E+00   -0.18569E+01 16952   0.740E+01    0.318E+01
DAV:  10    -0.441283700787E+03    0.56358E+00   -0.34560E+00 21056   0.184E+01    0.189E+01
DAV:  11    -0.442127948643E+03   -0.84425E+00   -0.35922E+00 21112   0.176E+01    0.863E+00
DAV:  12    -0.441565300421E+03    0.56265E+00   -0.89235E-01 19712   0.167E+01    0.460E+00
DAV:  13    -0.441560073277E+03    0.52271E-02   -0.20099E-01 21688   0.340E+00    0.290E+00
DAV:  14    -0.441566192715E+03   -0.61194E-02   -0.31942E-02 20008   0.181E+00    0.184E+00
DAV:  15    -0.441568277832E+03   -0.20851E-02   -0.33216E-02 21600   0.139E+00    0.807E-01
DAV:  16    -0.441570712923E+03   -0.24351E-02   -0.54900E-03 19104   0.783E-01    0.461E-01
DAV:  17    -0.441570138089E+03    0.57483E-03   -0.25563E-03 20504   0.735E-01    0.240E-01
DAV:  18    -0.441570315563E+03   -0.17747E-03   -0.79352E-04 19128   0.222E-01    0.123E-01
DAV:  19    -0.441570421187E+03   -0.10562E-03   -0.26394E-04 18896   0.180E-01    0.643E-02
DAV:  20    -0.441570494849E+03   -0.73662E-04   -0.41273E-05 11608   0.111E-01    0.347E-02
DAV:  21    -0.441570536399E+03   -0.41550E-04   -0.59983E-05 11584   0.808E-02    0.280E-02
DAV:  22    -0.441570552323E+03   -0.15924E-04   -0.66284E-05 11824   0.487E-02    0.254E-02
DAV:  23    -0.441570552026E+03    0.29703E-06   -0.79575E-06  7864   0.497E-02
   1 F= -.44157055E+03 E0= -.44157055E+03  d E =-.249725E-13  mag=     4.0000

S13, as DFT relaxed it:
P1; a 8.064, b 8.214, c 9.170, α 88.5, β 88.9, γ 87.2
Be 0.260 0.925 0.472
Be 0.721 0.093 0.506
Be 0.959 0.508 0.251
Be 0.563 0.759 0.998
Be 0.420 0.230 0.011
Be 0.015 0.462 0.753
V 0.761 0.409 0.998
V 0.224 0.573 0.020
V 0.457 0.027 0.747
V 0.060 0.267 0.494
V 0.920 0.739 0.493
V 0.525 0.982 0.252
Cu 0.866 0.776 0.126
Cu 0.233 0.249 0.250
Cu 0.234 0.745 0.737
Cu 0.727 0.725 0.748
I 0.968 0.938 0.890
I 0.489 0.556 0.633
O 0.906 0.606 0.650
O 0.125 0.344 0.647
O 0.566 0.867 0.842
O 0.361 0.150 0.866
O 0.801 0.904 0.530
O 0.189 0.108 0.421
O 0.117 0.790 0.474
O 0.864 0.221 0.514
O 0.644 0.862 0.128
O 0.382 0.105 0.151
O 0.855 0.659 0.330
O 0.092 0.410 0.350
O 0.061 0.635 0.132
O 0.856 0.391 0.162
O 0.646 0.099 0.345
O 0.414 0.871 0.369
O 0.377 0.702 0.027
O 0.602 0.284 0.997
O 0.700 0.614 0.972
O 0.285 0.378 0.076
O 0.306 0.934 0.645
O 0.581 0.125 0.632
O 0.900 0.370 0.861
O 0.153 0.568 0.842
Be has 4 O at 1.55–1.72 Å; V has 4 O at 1.65–1.79 Å; Cu has 4 or 5 I/O at 1.86–3.02 Å (uncounted ones from 2.44); V–Cu contacts of 2.62 Å.

The relaxation of S13 on the coarser k-mesh, printed by the script:
step   energy/eV  volume/Å³  force/(eV/Å)  pressure/GPa  cycles
   1  -441.59391    617.894         0.263        -0.412      25
   2  -441.60385    605.602        0.2792         0.092      15
   3  -441.63319    606.921        0.0598         0.166      14
   4  -441.63347    610.175        0.0431        -0.102      15
   5  -441.63649    609.147        0.0172        -0.103      14
   6  -441.63745    607.269        0.0159        -0.053      14
   7  -441.63755    604.999        0.0297         0.092      13
   8  -441.63854    605.774        0.0423        -0.031      16
   9    -441.639    606.345        0.0154        -0.013      16

VASP's OSZICAR for S13, on the final 3×3×3 k-mesh:
       N       E                     dE             d eps       ncg     rms          rms(c)
DAV:   1     0.638295669171E+04    0.63830E+04   -0.13478E+05 11816   0.182E+03
DAV:   2     0.111569529273E+04   -0.52673E+04   -0.49738E+04 15968   0.101E+03
DAV:   3    -0.340544843695E+03   -0.14562E+04   -0.13533E+04 21632   0.594E+02
DAV:   4    -0.616029658906E+03   -0.27548E+03   -0.26479E+03 21720   0.310E+02
DAV:   5    -0.652085702382E+03   -0.36056E+02   -0.35270E+02 21728   0.106E+02
DAV:   6    -0.657254527296E+03   -0.51688E+01   -0.50672E+01 21720   0.428E+01    0.707E+01
DAV:   7    -0.452629574194E+03    0.20462E+03   -0.12796E+02 19920   0.111E+02    0.504E+01
DAV:   8    -0.441175308143E+03    0.11454E+02   -0.10155E+02 21056   0.813E+01    0.343E+01
DAV:   9    -0.441934945869E+03   -0.75964E+00   -0.18032E+01 17048   0.711E+01    0.313E+01
DAV:  10    -0.441359569088E+03    0.57538E+00   -0.36286E+00 21288   0.182E+01    0.182E+01
DAV:  11    -0.442183224081E+03   -0.82365E+00   -0.34748E+00 21136   0.169E+01    0.850E+00
DAV:  12    -0.441638117654E+03    0.54511E+00   -0.94296E-01 19776   0.167E+01    0.457E+00
DAV:  13    -0.441629244071E+03    0.88736E-02   -0.20522E-01 21688   0.343E+00    0.297E+00
DAV:  14    -0.441634557107E+03   -0.53130E-02   -0.33187E-02 19696   0.209E+00    0.208E+00
DAV:  15    -0.441636453577E+03   -0.18965E-02   -0.48675E-02 20912   0.167E+00    0.850E-01
DAV:  16    -0.441638432128E+03   -0.19786E-02   -0.63342E-03 18856   0.865E-01    0.500E-01
DAV:  17    -0.441638204475E+03    0.22765E-03   -0.32408E-03 20648   0.761E-01    0.232E-01
DAV:  18    -0.441638348543E+03   -0.14407E-03   -0.90238E-04 19960   0.211E-01    0.158E-01
DAV:  19    -0.441638482390E+03   -0.13385E-03   -0.28320E-04 19048   0.122E-01    0.841E-02
DAV:  20    -0.441638547683E+03   -0.65293E-04   -0.98549E-05 14176   0.951E-02    0.428E-02
DAV:  21    -0.441638556469E+03   -0.87861E-05   -0.29472E-05  9680   0.506E-02
   1 F= -.44163856E+03 E0= -.44163856E+03  d E =-.183826E-11  mag=     4.0000

S17, as DFT relaxed it:
P1; a 7.863, b 8.465, c 8.968, α 89.8, β 89.7, γ 88.4
Be 0.260 0.930 0.466
Be 0.732 0.068 0.531
Be 0.934 0.501 0.242
Be 0.570 0.765 0.995
Be 0.417 0.247 0.003
Be 0.049 0.483 0.749
V 0.751 0.436 0.958
V 0.233 0.573 0.029
V 0.438 0.015 0.746
V 0.070 0.259 0.499
V 0.922 0.737 0.495
V 0.549 0.990 0.251
Cu 0.886 0.788 0.154
Cu 0.229 0.239 0.238
Cu 0.396 0.349 0.735
Cu 0.735 0.743 0.740
I 0.017 0.016 0.023
I 0.510 0.542 0.554
O 0.099 0.819 0.439
O 0.163 0.358 0.644
O 0.570 0.114 0.634
O 0.560 0.873 0.843
O 0.941 0.613 0.648
O 0.206 0.118 0.422
O 0.782 0.879 0.570
O 0.892 0.182 0.558
O 0.657 0.860 0.130
O 0.432 0.135 0.150
O 0.842 0.646 0.339
O 0.050 0.378 0.339
O 0.056 0.621 0.137
O 0.800 0.416 0.139
O 0.694 0.076 0.356
O 0.417 0.890 0.359
O 0.400 0.689 0.052
O 0.562 0.342 0.914
O 0.718 0.640 0.929
O 0.280 0.375 0.076
O 0.294 0.930 0.641
O 0.338 0.160 0.858
O 0.914 0.388 0.847
O 0.187 0.570 0.848
Be has 4 O at 1.58–1.69 Å; V has 4 O at 1.64–1.76 Å; Cu has 4 or 5 I/O at 1.90–3.00 Å (uncounted ones from 2.55); V–Cu contacts of 2.64–2.65 Å.

The relaxation of S17 on the coarser k-mesh, printed by the script:
step   energy/eV  volume/Å³  force/(eV/Å)  pressure/GPa  cycles
   1  -441.57268    602.083        0.2087        -0.462      22
   2  -441.55388    590.112        0.2201         0.121      14
   3  -441.59105    595.008        0.0705          0.27      14
   4  -441.59619    596.989        0.0671         0.057      15
   5  -441.59807     598.06        0.0351        -0.171      16
   6  -441.59904    596.742        0.0289        -0.057      13

VASP's OSZICAR for S17, on the final 3×3×3 k-mesh:
       N       E                     dE             d eps       ncg     rms          rms(c)
DAV:   1     0.640527566941E+04    0.64053E+04   -0.13491E+05 11784   0.183E+03
DAV:   2     0.110444353612E+04   -0.53008E+04   -0.50080E+04 16080   0.101E+03
DAV:   3    -0.342260945107E+03   -0.14467E+04   -0.13436E+04 21564   0.591E+02
DAV:   4    -0.615735896911E+03   -0.27347E+03   -0.26259E+03 21728   0.313E+02
DAV:   5    -0.651267155958E+03   -0.35531E+02   -0.34757E+02 21728   0.104E+02
DAV:   6    -0.656357846252E+03   -0.50907E+01   -0.49903E+01 21728   0.428E+01    0.704E+01
DAV:   7    -0.452042517965E+03    0.20432E+03   -0.12685E+02 20000   0.111E+02    0.500E+01
DAV:   8    -0.441291362330E+03    0.10751E+02   -0.10307E+02 21056   0.829E+01    0.363E+01
DAV:   9    -0.442137490365E+03   -0.84613E+00   -0.20211E+01 17016   0.789E+01    0.316E+01
DAV:  10    -0.441210965217E+03    0.92653E+00   -0.31780E+00 20784   0.216E+01    0.191E+01
DAV:  11    -0.442172443461E+03   -0.96148E+00   -0.42179E+00 20952   0.161E+01    0.864E+00
DAV:  12    -0.441604053974E+03    0.56839E+00   -0.82671E-01 20416   0.162E+01    0.469E+00
DAV:  13    -0.441594995846E+03    0.90581E-02   -0.18589E-01 21664   0.325E+00    0.303E+00
DAV:  14    -0.441600665730E+03   -0.56699E-02   -0.24088E-02 20320   0.174E+00    0.209E+00
DAV:  15    -0.441600052749E+03    0.61298E-03   -0.47547E-02 21336   0.141E+00    0.648E-01
DAV:  16    -0.441599735409E+03    0.31734E-03   -0.47982E-03 20064   0.690E-01    0.343E-01
DAV:  17    -0.441599659177E+03    0.76231E-04   -0.20586E-03 20696   0.440E-01    0.182E-01
DAV:  18    -0.441599766535E+03   -0.10736E-03   -0.50655E-04 18744   0.189E-01    0.111E-01
DAV:  19    -0.441599850761E+03   -0.84226E-04   -0.79362E-05 12992   0.107E-01    0.517E-02
DAV:  20    -0.441599894651E+03   -0.43891E-04   -0.11259E-04 14384   0.640E-02    0.330E-02
DAV:  21    -0.441599909076E+03   -0.14425E-04   -0.14451E-05  8720   0.483E-02    0.160E-02
DAV:  22    -0.441599912407E+03   -0.33311E-05   -0.15670E-05  8248   0.356E-02
   1 F= -.44159991E+03 E0= -.44159991E+03  d E =-.144118E-50  mag=     4.0000

S26, as DFT relaxed it:
P1; a 8.008, b 8.068, c 9.076, α 91.1, β 90.3, γ 90.4
Be 0.897 0.744 0.483
Be 0.080 0.270 0.527
Be 0.486 0.050 0.244
Be 0.750 0.427 0.003
Be 0.226 0.580 0.988
Be 0.496 0.992 0.744
V 0.402 0.236 0.985
V 0.583 0.784 0.999
V 0.977 0.545 0.748
V 0.262 0.931 0.505
V 0.721 0.087 0.495
V 0.000 0.468 0.254
Cu 0.772 0.133 0.140
Cu 0.314 0.710 0.255
Cu 0.601 0.718 0.630
Cu 0.213 0.881 0.881
I 0.958 0.063 0.902
I 0.483 0.521 0.426
O 0.588 0.113 0.639
O 0.389 0.848 0.645
O 0.110 0.669 0.865
O 0.838 0.656 0.637
O 0.899 0.185 0.531
O 0.087 0.819 0.492
O 0.754 0.881 0.471
O 0.223 0.126 0.547
O 0.862 0.354 0.139
O 0.154 0.580 0.155
O 0.362 0.168 0.155
O 0.636 0.154 0.325
O 0.619 0.947 0.124
O 0.377 0.917 0.336
O 0.099 0.339 0.362
O 0.895 0.608 0.352
O 0.688 0.614 0.039
O 0.290 0.404 0.942
O 0.607 0.287 0.982
O 0.370 0.737 0.015
O 0.859 0.432 0.857
O 0.093 0.422 0.643
O 0.369 0.060 0.865
O 0.619 0.843 0.821
Be has 4 O at 1.56–1.74 Å; V has 4 O at 1.65–1.80 Å; Cu has 4 I/O at 1.87–2.68 Å (uncounted ones from 2.32).

The relaxation of S26 on the coarser k-mesh, printed by the script:
step   energy/eV  volume/Å³  force/(eV/Å)  pressure/GPa  cycles
   1  -441.37453    590.051        0.2368        -0.431      22
   2  -441.35666    578.326        0.2765         0.553      14
   3  -441.39904    585.585        0.1042         0.033      14
   4  -441.40186    585.929        0.1005        -0.033      13
   5  -441.40522    585.809        0.0509         0.025      13
   6  -441.40552    586.256        0.0399        -0.082      14

VASP's OSZICAR for S26, on the final 3×3×3 k-mesh:
       N       E                     dE             d eps       ncg     rms          rms(c)
DAV:   1     0.640235362739E+04    0.64024E+04   -0.13525E+05 11816   0.184E+03
DAV:   2     0.108785881854E+04   -0.53145E+04   -0.50260E+04 16120   0.101E+03
DAV:   3    -0.345737027071E+03   -0.14336E+04   -0.13311E+04 21528   0.588E+02
DAV:   4    -0.616671089828E+03   -0.27093E+03   -0.26020E+03 21704   0.312E+02
DAV:   5    -0.652239786291E+03   -0.35569E+02   -0.34747E+02 21728   0.105E+02
DAV:   6    -0.657348975767E+03   -0.51092E+01   -0.50042E+01 21712   0.432E+01    0.704E+01
DAV:   7    -0.452438134189E+03    0.20491E+03   -0.12733E+02 19936   0.111E+02    0.502E+01
DAV:   8    -0.440935790477E+03    0.11502E+02   -0.99596E+01 21056   0.806E+01    0.326E+01
DAV:   9    -0.441687394128E+03   -0.75160E+00   -0.16454E+01 17072   0.684E+01    0.312E+01
DAV:  10    -0.441201555043E+03    0.48584E+00   -0.40270E+00 21408   0.169E+01    0.168E+01
DAV:  11    -0.441952993987E+03   -0.75144E+00   -0.27034E+00 21520   0.190E+01    0.943E+00
DAV:  12    -0.441390205307E+03    0.56279E+00   -0.11653E+00 19072   0.201E+01    0.407E+00
DAV:  13    -0.441394376620E+03   -0.41713E-02   -0.20048E-01 20888   0.444E+00    0.257E+00
DAV:  14    -0.441399546244E+03   -0.51696E-02   -0.46877E-02 19600   0.218E+00    0.149E+00
DAV:  15    -0.441406755238E+03   -0.72090E-02   -0.35649E-02 20544   0.116E+00    0.738E-01
DAV:  16    -0.441406472973E+03    0.28227E-03   -0.60238E-03 18536   0.903E-01    0.323E-01
DAV:  17    -0.441406267794E+03    0.20518E-03   -0.41053E-03 21040   0.620E-01    0.156E-01
DAV:  18    -0.441406341025E+03   -0.73230E-04   -0.55670E-04 19448   0.271E-01    0.125E-01
DAV:  19    -0.441406452758E+03   -0.11173E-03   -0.24019E-04 15272   0.155E-01    0.464E-02
DAV:  20    -0.441406465638E+03   -0.12879E-04   -0.52366E-05 11192   0.111E-01    0.248E-02
DAV:  21    -0.441406472787E+03   -0.71496E-05   -0.10201E-04 13656   0.643E-02
   1 F= -.44140647E+03 E0= -.44140647E+03  d E =-.942923E-13  mag=     4.0000

S27, as DFT relaxed it:
P1; a 7.963, b 8.045, c 9.115, α 89.5, β 89.7, γ 88.9
Be 0.094 0.737 0.536
Be 0.925 0.274 0.493
Be 0.492 0.013 0.757
Be 0.242 0.408 0.020
Be 0.776 0.576 0.991
Be 0.554 0.977 0.257
V 0.599 0.224 0.009
V 0.428 0.764 0.989
V 0.969 0.518 0.256
V 0.745 0.926 0.516
V 0.282 0.090 0.502
V 0.038 0.481 0.755
Cu 0.218 0.112 0.875
Cu 0.763 0.762 0.761
Cu 0.252 0.763 0.271
Cu 0.626 0.275 0.342
I 0.045 0.990 0.095
I 0.465 0.527 0.435
O 0.450 0.104 0.375
O 0.686 0.864 0.352
O 0.116 0.420 0.157
O 0.842 0.628 0.147
O 0.116 0.212 0.466
O 0.911 0.810 0.593
O 0.223 0.889 0.498
O 0.787 0.128 0.508
O 0.141 0.340 0.873
O 0.911 0.616 0.861
O 0.350 0.132 0.680
O 0.592 0.886 0.653
O 0.353 0.910 0.866
O 0.622 0.099 0.861
O 0.916 0.380 0.640
O 0.161 0.607 0.657
O 0.310 0.598 0.993
O 0.717 0.392 0.992
O 0.393 0.274 0.030
O 0.628 0.712 0.932
O 0.072 0.661 0.370
O 0.846 0.376 0.352
O 0.656 0.117 0.171
O 0.435 0.851 0.167
Be has 4 O at 1.56–1.70 Å; V has 4 O at 1.65–1.77 Å; Cu has 4 I/O at 1.88–2.93 Å (uncounted ones from 2.29); V–Cu contacts of 2.59 Å.

The relaxation of S27 on the coarser k-mesh, printed by the script:
step   energy/eV  volume/Å³  force/(eV/Å)  pressure/GPa  cycles
   1  -441.48692    591.002        0.2382        -0.401      23
   2  -441.49061    579.253        0.2419         0.306      13
   3  -441.51389    587.059        0.1407        -0.046      13
   4  -441.51987    586.475        0.1851         0.084      14
   5  -441.53162     586.93        0.0562        -0.072      14
   6  -441.53227    584.661        0.0722         0.035      13
   7   -441.5347    585.516         0.046        -0.064      14
   8  -441.53431    583.813        0.0359         0.093      13

VASP's OSZICAR for S27, on the final 3×3×3 k-mesh:
       N       E                     dE             d eps       ncg     rms          rms(c)
DAV:   1     0.644336695858E+04    0.64434E+04   -0.13482E+05 11744   0.184E+03
DAV:   2     0.110379562170E+04   -0.53396E+04   -0.50489E+04 16040   0.102E+03
DAV:   3    -0.344498453066E+03   -0.14483E+04   -0.13447E+04 21588   0.593E+02
DAV:   4    -0.616228489514E+03   -0.27173E+03   -0.26109E+03 21712   0.313E+02
DAV:   5    -0.651756341060E+03   -0.35528E+02   -0.34727E+02 21720   0.105E+02
DAV:   6    -0.656825509306E+03   -0.50692E+01   -0.49653E+01 21720   0.433E+01    0.705E+01
DAV:   7    -0.452580992862E+03    0.20424E+03   -0.12801E+02 20024   0.111E+02    0.502E+01
DAV:   8    -0.441084292873E+03    0.11497E+02   -0.99092E+01 21056   0.814E+01    0.341E+01
DAV:   9    -0.441781061437E+03   -0.69677E+00   -0.17539E+01 17072   0.708E+01    0.313E+01
DAV:  10    -0.441310870022E+03    0.47019E+00   -0.35469E+00 21240   0.174E+01    0.187E+01
DAV:  11    -0.442139730270E+03   -0.82886E+00   -0.37010E+00 21472   0.189E+01    0.881E+00
DAV:  12    -0.441531928697E+03    0.60780E+00   -0.93240E-01 19912   0.169E+01    0.465E+00
DAV:  13    -0.441525159483E+03    0.67692E-02   -0.20741E-01 21712   0.332E+00    0.291E+00
DAV:  14    -0.441533849025E+03   -0.86895E-02   -0.31192E-02 20080   0.207E+00    0.196E+00
DAV:  15    -0.441533022896E+03    0.82613E-03   -0.43024E-02 21272   0.191E+00    0.754E-01
DAV:  16    -0.441535183170E+03   -0.21603E-02   -0.65606E-03 19616   0.998E-01    0.474E-01
DAV:  17    -0.441534283003E+03    0.90017E-03   -0.23733E-03 20976   0.871E-01    0.206E-01
DAV:  18    -0.441534373539E+03   -0.90536E-04   -0.73713E-04 21536   0.199E-01    0.113E-01
DAV:  19    -0.441534451330E+03   -0.77791E-04   -0.16799E-04 17984   0.112E-01    0.647E-02
DAV:  20    -0.441534503072E+03   -0.51742E-04   -0.45266E-05 10952   0.837E-02    0.335E-02
DAV:  21    -0.441534524750E+03   -0.21678E-04   -0.41051E-05 10056   0.480E-02    0.198E-02
DAV:  22    -0.441534530598E+03   -0.58474E-05   -0.21326E-05  8560   0.701E-02
   1 F= -.44153453E+03 E0= -.44153453E+03  d E =-.446124E-38  mag=     4.0000
